# Searches of neighbouring compositions: Na2Li2TiSiF12

DFT here is VASP in r²SCAN+rVV10. “The potential” is a learned interatomic potential.

NaLiSiF6, as DFT relaxed it:
P21212; a 4.727, b 4.870, c 8.453, α 90.0, β 90.0, γ 90.0
Na 2a 0.500 0.500 0.386
Li 2b 0.000 0.500 0.046
Si 2a 0.000 0.000 0.237
F 4c 0.301 0.787 0.772
F 4c 0.293 0.365 0.621
F 4c 0.292 0.354 0.906
Na has 6 F at 2.21–2.31 Å; Li has 6 F at 1.95–2.08 Å; Si has 6 F at 1.69–1.71 Å.

The relaxation of NaLiSiF6 on the coarser k-mesh, printed by the script:
step   energy/eV  volume/Å³  force/(eV/Å)  pressure/GPa  cycles
   1   -126.9295    196.446        0.3997           1.3      13
   2  -126.92715    192.543        0.4142         2.326      10
   3  -126.96119    194.532        0.0229         0.065      14
   4  -126.96132    194.612         0.004        -0.076      12

VASP's OSZICAR for NaLiSiF6, on the final 5×5×3 k-mesh:
       N       E                     dE             d eps       ncg     rms          rms(c)
DAV:   1    -0.126985196281E+03   -0.12699E+03   -0.26970E+00  4112   0.188E+01    0.234E+00
DAV:   2    -0.126989256065E+03   -0.40598E-02   -0.63269E-01  4360   0.102E+01    0.227E+00
DAV:   3    -0.126973727065E+03    0.15529E-01   -0.28348E-02  4696   0.228E+00    0.127E+00
DAV:   4    -0.126964925186E+03    0.88019E-02   -0.16744E-02  5224   0.200E+00    0.206E-01
DAV:   5    -0.126964139449E+03    0.78574E-03   -0.96475E-03  4640   0.782E-01    0.247E-01
DAV:   6    -0.126963948275E+03    0.19117E-03   -0.22325E-03  3896   0.540E-01    0.945E-02
DAV:   7    -0.126963921681E+03    0.26594E-04   -0.19578E-04  4728   0.139E-01    0.539E-02
DAV:   8    -0.126963902726E+03    0.18955E-04   -0.96621E-06  2952   0.756E-02    0.269E-02
DAV:   9    -0.126963883454E+03    0.19272E-04   -0.93162E-05  4376   0.133E-01    0.127E-02
DAV:  10    -0.126963869536E+03    0.13918E-04   -0.41947E-05  3680   0.451E-02    0.100E-02
DAV:  11    -0.126963850181E+03    0.19355E-04   -0.13714E-06  2256   0.241E-02    0.432E-03
DAV:  12    -0.126963850916E+03   -0.73527E-06   -0.97420E-07  2016   0.225E-02
   1 F= -.12696385E+03 E0= -.12696385E+03  d E =-.670159E-18

NaLiTiF6, as DFT relaxed it:
P321; a 8.715, b 8.715, c 4.759, α 90.0, β 90.0, γ 120.0
Na 3e 0.355 0.355 0.000
Li 2d 0.667 0.333 0.499
Li 1a 0.000 0.000 0.000
Ti 3f 0.685 0.685 0.500
F 6g 0.564 0.770 0.285
F 6g 0.889 0.413 0.285
F 6g 0.786 0.878 0.745
Na has 6 F at 2.22–2.33 Å; Li has 6 F at 1.98–2.03 Å; Ti has 6 F at 1.86–1.89 Å.

The relaxation of NaLiTiF6 on the coarser k-mesh, printed by the script:
step   energy/eV  volume/Å³  force/(eV/Å)  pressure/GPa  cycles
   1  -212.35261    316.707        0.2826         0.737      11
   2  -212.35532    310.414        0.2913         1.754      13
   3  -212.38541    313.007          0.02         0.031      14

VASP's OSZICAR for NaLiTiF6, on the final 5×3×3 k-mesh:
       N       E                     dE             d eps       ncg     rms          rms(c)
DAV:   1    -0.213252760744E+03   -0.21325E+03   -0.38490E+00  4632   0.238E+01    0.538E+00
DAV:   2    -0.212398911433E+03    0.85385E+00   -0.14768E+00  4848   0.186E+01    0.185E+00
DAV:   3    -0.212383908183E+03    0.15003E-01   -0.17894E-01  5160   0.534E+00    0.815E-01
DAV:   4    -0.212386806848E+03   -0.28987E-02   -0.38976E-02  5352   0.166E+00    0.314E-01
DAV:   5    -0.212385884327E+03    0.92252E-03   -0.76865E-03  4672   0.868E-01    0.184E-01
DAV:   6    -0.212386336883E+03   -0.45256E-03   -0.11191E-03  5120   0.268E-01    0.418E-02
DAV:   7    -0.212386323932E+03    0.12952E-04   -0.17013E-04  4960   0.126E-01    0.315E-02
DAV:   8    -0.212386366645E+03   -0.42713E-04   -0.16232E-05  2608   0.453E-02    0.788E-03
DAV:   9    -0.212386371729E+03   -0.50841E-05   -0.64584E-06  1936   0.294E-02
   1 F= -.21238637E+03 E0= -.21238637E+03  d E =-.116385E-20

Li2TiF6, as DFT relaxed it:
P-31m; a 4.826, b 4.826, c 4.410, α 90.0, β 90.0, γ 120.0
Li 2d 0.333 0.667 0.500
Ti 1a 0.000 0.000 0.000
F 6k 0.000 0.317 0.247
Li has 6 F at 1.99 Å; Ti has 6 F at 1.88 Å.

The relaxation of Li2TiF6 on the coarser k-mesh, printed by the script:
step  energy/eV  volume/Å³  force/(eV/Å)  pressure/GPa  cycles
   1  -71.79476     90.322        0.0087        -1.191      11
   2   -71.7988     88.527        0.0162           0.2      11
   3  -71.79914     88.941        0.0027        -0.166      13

VASP's OSZICAR for Li2TiF6, on the final 5×6×6 k-mesh:
       N       E                     dE             d eps       ncg     rms          rms(c)
DAV:   1    -0.723098369971E+02   -0.72310E+02   -0.27742E+00  4072   0.304E+01    0.496E+00
DAV:   2    -0.719363238029E+02    0.37351E+00   -0.15013E+00  4220   0.328E+01    0.258E+00
DAV:   3    -0.718026220654E+02    0.13370E+00   -0.16157E-01  4176   0.893E+00    0.791E-01
DAV:   4    -0.718046107800E+02   -0.19887E-02   -0.62921E-02  4300   0.442E+00    0.570E-01
DAV:   5    -0.717990788394E+02    0.55319E-02   -0.14406E-02  4200   0.267E+00    0.806E-02
DAV:   6    -0.717992382822E+02   -0.15944E-03   -0.85770E-04  4424   0.567E-01    0.540E-02
DAV:   7    -0.717992449349E+02   -0.66527E-05   -0.80174E-05  4104   0.214E-01    0.124E-02
DAV:   8    -0.717992403661E+02    0.45689E-05   -0.15867E-05  4020   0.531E-02    0.570E-03
DAV:   9    -0.717992350290E+02    0.53370E-05   -0.21675E-06  2464   0.351E-02    0.311E-03
DAV:  10    -0.717992407146E+02   -0.56856E-05   -0.68912E-07  1704   0.154E-02    0.815E-04
DAV:  11    -0.717992410447E+02   -0.33011E-06   -0.34970E-07  1624   0.919E-03
   1 F= -.71799241E+02 E0= -.71799241E+02  d E =-.649599E-64

The lowest states of the two searches for NaLiSiF6, in the potential:
group   atoms  Å³/atom  meV/atom
P21212     18    10.91       0.0
P21212     18    10.92       0.0
P-31c      18    10.98       1.6
P-31c      18    10.98       1.6
P-421c     36    10.97       1.7
P-421c     36    10.97       1.7
P312        9    11.01       3.1
P312        9    11.01       3.1
P6322      18    11.14       6.4
P6322      18    11.14       6.4
P321       27    10.90       6.9
P321       27    10.90       6.9

The lowest of them:
P21212; a 4.763, b 4.878, c 8.455, α 90.0, β 90.0, γ 90.0
Na 2a 0.500 0.500 0.384
Li 2b 0.000 0.500 0.045
Si 2a 0.000 0.000 0.236
F 4c 0.304 0.784 0.772
F 4c 0.296 0.365 0.623
F 4c 0.295 0.355 0.906
Na has 6 F at 2.22–2.33 Å; Li has 6 F at 1.96–2.09 Å; Si has 6 F at 1.67–1.70 Å.

The lowest states of the two searches for NaLiTiF6, in the potential:
group   atoms  Å³/atom  meV/atom
P321       27    11.73       0.0
P321       27    11.73       0.0
P21212     18    11.99       1.2
P21212     18    11.99       1.2
P-31c      18    12.05       3.0
P-31c      18    12.05       3.0
P312        9    12.07       3.0
P312        9    12.07       3.0
P21212     54    12.08       3.9
P321       27    11.97       5.1
P321       27    11.97       5.1
P2         18    11.59       6.9

The lowest of them:
P321; a 8.741, b 8.741, c 4.786, α 90.0, β 90.0, γ 120.0
Na 3e 0.355 0.355 0.000
Li 2d 0.667 0.333 0.492
Li 1a 0.000 0.000 0.000
Ti 3f 0.686 0.686 0.500
F 6g 0.566 0.772 0.291
F 6g 0.891 0.412 0.286
F 6g 0.786 0.876 0.744
Na has 6 F at 2.23–2.36 Å; Li has 6 F at 1.98–2.05 Å; Ti has 6 F at 1.85–1.88 Å.
